# Phonons of SiNi in DFT: In2Ni3Si3

Calculated with VASP (r²SCAN+rVV10) and phonopy.

## The displacements

| Run | Atom | Displacement (Å) | Energy above the undisplaced cell (meV) | Restoring force over displacement (eV/Å²) | Electronic steps |
| --- | --- | --- | --- | --- | --- |
| 1 | Si 1 | 0.0103 0.0131 0.0111 | 2.35 | 12.368 | 21 |
| 2 | Si 1 | 0.0103 −0.0131 −0.0111 | 2.05 | 10.118 | 23 |
| 3 | Ni 33 | 0.0103 0.0131 0.0111 | 1.88 | 11.605 | 20 |
| 4 | Ni 33 | 0.0103 −0.0131 −0.0111 | 2.36 | 10.150 | 5 |
| 5 | Si 1 | −0.0103 −0.0131 −0.0111 | 2.84 | 12.806 | 21 |
| 6 | Si 1 | −0.0103 0.0131 0.0111 | 2.03 | 9.476 | 5 |
| 7 | Ni 33 | −0.0103 −0.0131 −0.0111 | 2.84 | 11.406 | 26 |
| 8 | Ni 33 | −0.0103 0.0131 0.0111 | 1.96 | 10.952 | 30 |

## The run that the report quotes

```
DAV:  17    -0.705547059089E+03   -0.11683E-04   -0.15477E-05 23360   0.769E-02    0.135E-02
DAV:  18    -0.705547049799E+03    0.92892E-05   -0.16657E-05 23880   0.757E-02    0.831E-03
DAV:  19    -0.705547047504E+03    0.22958E-05   -0.62038E-06 15400   0.594E-02    0.785E-03
DAV:  20    -0.705547055773E+03   -0.82690E-05   -0.17281E-06 12896   0.318E-02    0.399E-03
DAV:  21    -0.705547058368E+03   -0.25956E-05   -0.95699E-07 12848   0.188E-02    0.288E-03
DAV:  22    -0.705547063262E+03   -0.48942E-05   -0.90553E-07 12752   0.214E-02    0.747E-04
DAV:  23    -0.705547064006E+03   -0.74343E-06   -0.74379E-07 12680   0.138E-02
   1 F= -.70554706E+03 E0= -.70550890E+03  d E =-.763224E-01
```

```
  FREE ENERGIE OF THE ION-ELECTRON SYSTEM (eV)
  ---------------------------------------------------
  free  energy   TOTEN  =      -705.54706401 eV

  energy  without entropy=     -705.47074162  energy(sigma->0) =     -705.50890281
 POSITION                                       TOTAL-FORCE (eV/Angst)
 -----------------------------------------------------------------------------------
      4.24065      4.10769      3.22481        -0.074933      0.155456      0.093488
     -0.92164      7.41747     -2.32857         0.012897      0.001233     -0.002813
     -0.92164      4.12081     -2.32857         0.015773      0.009082     -0.002466
      4.23040      7.41747      3.23589         0.014929     -0.001290      0.001960
      4.23040     -2.47249     -2.32857         0.016261      0.010128     -0.002514
      4.23040      7.41747     -2.32857         0.016382      0.008613     -0.001980
      4.23040      4.12082     -2.32857         0.015036      0.009471     -0.004879
      4.23040      0.82416     -2.32857         0.015681      0.009144     -0.002833
      6.07367     -0.82416     -3.23589        -0.009266     -0.011203      0.005808
      0.92164      2.47249     -8.80034        -0.016055     -0.007777      0.002876
      0.92164     -0.82416     -8.80034        -0.015957     -0.009838      0.001226
      6.07367      2.47249     -3.23589        -0.015264     -0.009597      0.002372
      0.92164     -0.82416     -3.23589        -0.016609      0.001672      0.006469
      0.92164      9.06579     -3.23589         0.013018     -0.035026     -0.010480
      0.92164      5.76914     -3.23589        -0.015076     -0.011670      0.001931
      0.92164      2.47249     -3.23589        -0.016092     -0.009631      0.002816
      1.65438      4.12081     -6.01811         0.022482     -0.002416     -0.000422
      1.65438      0.82416     -6.01811         0.017747     -0.003795      0.003829
      6.80642      4.12081     -0.45366         0.023977     -0.006408     -0.000655
      6.80642      0.82416     -0.45366         0.021480     -0.012737     -0.002344
      1.65438     10.71412     -0.45366         0.015117     -0.001990      0.006510
      1.65438      7.41747     -0.45366         0.020057     -0.007633      0.005358
      1.65438      4.12082     -0.45366         0.017693     -0.006021      0.005201
      1.65438      0.82416     -0.45366         0.012078     -0.009761      0.002561
      3.49766      5.76914      0.45366        -0.020626      0.010153     -0.003227
      3.49766      2.47249      0.45366        -0.020579      0.000479     -0.009908
     -1.65438      5.76914     -5.11080        -0.016609      0.005337     -0.004519
     -1.65438      2.47249     -5.11080        -0.018154      0.005608     -0.003844
      3.49766     -0.82416     -5.11080        -0.017358      0.004975     -0.003663
      3.49766     -4.12082     -5.11080        -0.015871      0.005964     -0.006026
      3.49766      5.76914     -5.11080        -0.016062      0.002599     -0.016143
      3.49766      2.47249     -5.11080        -0.018576      0.008179     -0.002633
      7.76602     -0.82416     -1.73737         0.040601     -0.036873      0.033534
      2.61398      2.47249     -7.30182         0.006572     -0.000345      0.037551
      2.61398     -0.82416     -7.30182         0.009789     -0.005288      0.038922
      7.76602      2.47249     -1.73737         0.007011     -0.004756      0.039587
      2.61398     -0.82416     -1.73737         0.007318     -0.004739      0.040025
      2.61398      9.06579     -1.73737         0.012569     -0.005771      0.039735
      2.61398      5.76914     -1.73737         0.007705     -0.006284      0.040160
      2.61398      2.47249     -1.73737         0.009648     -0.005570      0.039145
      2.53806      4.12082      1.73737        -0.007742     -0.000210     -0.040299
     -2.61398      7.41747     -3.82709        -0.007793      0.005406     -0.040127
     -2.61398      4.12082     -3.82709        -0.007649      0.005048     -0.039580
      2.53806      7.41747      1.73737        -0.008009      0.004095     -0.040961
      2.53806     -2.47249     -3.82709        -0.002656      0.005718     -0.043047
      2.53806      7.41747     -3.82709        -0.009479      0.005070     -0.040161
      2.53806      4.12082     -3.82709        -0.009497      0.004049     -0.037120
      2.53806      0.82416     -3.82709        -0.007648      0.004991     -0.040455
      5.19000     -0.82416     -1.04486         0.007105     -0.000254     -0.037298
      0.03796      2.47249     -6.60931         0.010004     -0.000289     -0.037525
      5.19000      5.76914     -1.04486         0.008722     -0.001955     -0.035077
      5.19000      2.47249     -1.04486         0.008759      0.000311     -0.037654
      5.19000      5.76914      4.51959        -0.003941     -0.038760     -0.070532
      0.03796      9.06579     -1.04486         0.021394     -0.023110     -0.021765
      0.03796      5.76914     -1.04486         0.009007      0.001147     -0.037395
      0.03796      2.47249     -1.04486         0.009443      0.000976     -0.037991
      5.11408      4.12081      1.04486         0.002630     -0.003795     -0.001548
     -0.03796      7.41747     -4.51959        -0.008906     -0.001329      0.038195
     -0.03796      4.12081     -4.51959        -0.008313     -0.000270      0.038460
     -0.03796      0.82416     -4.51959        -0.008298      0.000641      0.037510
      5.11408     -2.47249     -4.51959        -0.008611      0.000246      0.038231
     -0.03796      0.82416    -10.08405        -0.008798      0.000947      0.040063
      5.11408      4.12081     -4.51959        -0.009407     -0.000402      0.039217
      5.11408      0.82416     -4.51959        -0.009053      0.000053      0.037143
 -----------------------------------------------------------------------------------
    total drift:                                0.000520     -0.000362     -0.000639
```

## Frequencies at the wave vectors that the supercell holds, in THz

(−0.250, 0.500, 0.000): 3.01 3.01 4.48 4.48 5.31 5.31 5.97 5.97 6.46 6.46 7.14 7.14 8.26 8.26 9.02 9.02 10.76 10.76 11.10 11.10 11.70 11.70 12.09 12.09

(0.250, 0.000, 0.500): 3.19 3.19 4.43 4.43 5.55 5.55 6.26 6.26 6.62 6.62 7.09 7.09 8.52 8.52 9.18 9.18 10.50 10.50 11.35 11.35 11.80 11.80 12.20 12.20

(0.000, 0.500, 0.500): 4.11 4.11 4.77 4.77 4.81 4.81 4.91 4.91 7.02 7.02 7.03 7.03 9.16 9.16 9.69 9.69 9.76 9.76 10.34 10.34 11.74 11.74 12.34 12.34

(0.500, 0.500, 0.500): 4.17 4.17 4.17 4.17 5.50 5.50 5.50 5.50 6.42 6.42 6.42 6.42 8.55 8.55 8.55 8.55 11.33 11.33 11.33 11.33 11.95 11.95 11.95 11.95

(0.500, 0.000, 0.000): 4.48 4.48 5.16 5.16 5.69 5.69 5.86 5.86 6.51 6.51 6.52 6.52 8.79 8.79 8.80 8.80 11.09 11.09 11.41 11.41 11.75 11.75 11.99 11.99
